# A search for the voltage window for F1-1: V3Sn5ClO12

Its self-consistent runs, the preliminary ones and those for corrections included. Energies and band edges depend on the cutoff and k-points, and different programs and functionals share no zero
| Program | Functional | Cutoff (eV) | Cell | Å³/atom | k-points | Energy (eV) | Pressure (GPa) | Largest force (eV/Å) |
| --- | --- | --- | --- | --- | --- | --- | --- | --- |
| VASP | r2scan+rvv10 (spin) | 500 | Sn4Cl8 | 27.847 | 8 | −157.57298 |  | 0.0579 |
| VASP | r2scan+rvv10 | 600 | Sn4Cl8 | 26.210 | 6 | −157.63225 | 0.088 | 0.0108 |
| VASP | r2scan+rvv10 | 600 | Sn4Cl8 | 26.210 | 20 | −157.66749 | 0.078 | 0.0360 |
| VASP | r2scan+rvv10 (spin) | 500 | Sn2O4 | 12.091 | 15 | −83.33456 |  | 0.0493 |
| VASP | r2scan+rvv10 | 600 | Sn2O4 | 12.022 | 12 | −83.33614 | −0.017 | 0.0026 |
| VASP | r2scan+rvv10 | 600 | Sn2O4 | 12.022 | 42 | −83.34061 | 0.068 | 0.0047 |
| VASP | r2scan+rvv10 (spin) | 500 | V6O10 | 10.182 | 12 | −196.06986 |  | 0.2201 |
| VASP | r2scan+rvv10 (spin) | 600 | V6O10 | 10.033 | 21 | −196.24395 | 0.038 | 0.0096 |
| VASP | r2scan+rvv10 | 500 | V6O10 | 10.033 | 31 | −192.45354 |  | 0.8273 |
| VASP | r2scan+rvv10 (spin) | 500 | V6O10 | 10.033 | 31 | −196.14934 |  | 0.0194 |
| VASP | r2scan+rvv10 (spin) | 500 | V6O10 | 10.033 | 31 | −195.53276 |  | 0.4488 |
| VASP | r2scan+rvv10 (spin) | 500 | V6O10 | 10.033 | 31 | −195.33160 |  | 0.2623 |
| VASP | r2scan+rvv10 (spin) | 500 | V6O10 | 10.033 | 31 | −195.69936 |  | 0.7804 |
| VASP | r2scan+rvv10 (spin) | 500 | V12O20 | 10.033 | 31 | −391.61152 |  | 0.6933 |
| VASP | r2scan+rvv10 (spin) | 500 | V6O10 | 10.033 | 39 | −196.15126 |  | 0.0219 |
| VASP | r2scan+rvv10 (spin) | 500 | V12O20 | 10.033 | 18 | −391.33540 |  | 0.1558 |
| VASP | r2scan+rvv10 (spin) | 600 | V12O20 | 10.061 | 10 | −392.02494 | −0.029 | 0.0279 |
| VASP | r2scan+rvv10 (spin) | 600 | V12O20 | 10.061 | 82 | −392.02478 | −0.009 | 0.0290 |
| VASP | r2scan+rvv10 (spin) | 600 | V6O10 | 10.033 | 93 | −196.24256 | 0.086 | 0.0223 |
| VASP | r2scan+rvv10 (spin) | 500 | Li1Cl1 | 16.998 | 10 | −14.03082 |  | 0.0000 |
| VASP | r2scan+rvv10 | 600 | Li1Cl1 | 16.451 | 10 | −14.03993 | −0.006 | 0.0000 |
| VASP | r2scan+rvv10 | 600 | Li1Cl1 | 16.451 | 35 | −14.04104 | 0.012 | 0.0000 |
| VASP | r2scan+rvv10 (spin) | 500 | Li6V2O8 | 10.429 | 12 | −143.33519 |  | 0.3984 |
| VASP | r2scan+rvv10 | 600 | Li6V2O8 | 10.380 | 10 | −143.42132 | −0.054 | 0.0222 |
| VASP | r2scan+rvv10 | 600 | Li6V2O8 | 10.380 | 30 | −143.42128 | −0.153 | 0.0223 |
| VASP | r2scan+rvv10 (spin) | 500 | Sn12O24 | 12.013 | 6 | −499.65001 |  | 0.0407 |
| VASP | r2scan+rvv10 | 600 | Sn12O24 | 11.934 | 6 | −499.66321 | 0.078 | 0.0116 |
| VASP | r2scan+rvv10 | 600 | Sn12O24 | 11.934 | 18 | −499.67825 | 0.030 | 0.0098 |
| VASP | r2scan+rvv10 (spin) | 500 | V4O6 | 10.055 | 17 | −124.83839 |  | 0.1043 |
| VASP | r2scan+rvv10 (spin) | 600 | V4O6 | 9.929 | 23 | −124.89389 | 0.062 | 0.0099 |
| VASP | r2scan+rvv10 | 500 | V4O6 | 9.929 | 40 | −122.35836 |  | 0.6744 |
| VASP | r2scan+rvv10 (spin) | 500 | V4O6 | 9.929 | 40 | −124.84104 |  | 0.0138 |
| VASP | r2scan+rvv10 (spin) | 500 | V4O6 | 9.929 | 40 | −124.65085 |  | 0.2941 |
| VASP | r2scan+rvv10 (spin) | 500 | V4O6 | 9.929 | 40 | −124.71621 |  | 0.3290 |
| VASP | r2scan+rvv10 (spin) | 500 | V4O6 | 9.929 | 40 | −124.72509 |  | 0.3484 |
| VASP | r2scan+rvv10 (spin) | 500 | V8O12 | 9.929 | 26 | −249.75423 |  | 0.2967 |
| VASP | r2scan+rvv10 (spin) | 500 | V4O6 | 9.929 | 44 | −124.84131 |  | 0.0165 |
| VASP | r2scan+rvv10 (spin) | 500 | V8O12 | 9.929 | 26 | −249.70000 |  | 0.3802 |
| VASP | r2scan+rvv10 (spin) | 500 | V8O12 | 9.929 | 26 | −249.47621 |  | 0.4850 |
| VASP | r2scan+rvv10 (spin) | 600 | V8O12 | 9.792 | 14 | −249.95290 | 0.009 | 0.0131 |
| VASP | r2scan+rvv10 (spin) | 600 | V8O12 | 9.826 | 14 | −249.88004 | 0.149 | 0.0253 |
| VASP | r2scan+rvv10 (spin) | 600 | V8O12 | 9.792 | 73 | −249.95339 | −0.009 | 0.0189 |
| VASP | r2scan+rvv10 (spin) | 600 | V8O12 | 9.826 | 73 | −249.87248 | 0.065 | 0.0398 |
